# More states and competing phases in DFT: Li2Cr2AsBr5

DFT here is VASP in r²SCAN+rVV10.

S3, as DFT relaxed it:
P1; a 3.655, b 7.457, c 34.922, α 85.8, β 90.0, γ 90.0
Li 0.500 0.777 0.847
Li 0.000 0.556 0.767
Li 0.499 0.261 0.854
Li 0.000 0.039 0.774
Li 0.501 0.774 0.355
Li 0.000 0.539 0.269
Li 0.501 0.263 0.349
Li 0.000 0.050 0.277
Cr 0.999 0.492 0.933
Cr 0.996 0.676 0.568
Cr 0.501 0.323 0.689
Cr 0.496 0.134 0.555
Cr 0.999 0.485 0.435
Cr 0.002 0.678 0.065
Cr 0.500 0.827 0.191
Cr 0.502 0.139 0.053
As 0.996 0.341 0.587
As 0.496 0.470 0.537
As 0.002 0.346 0.085
As 0.503 0.472 0.034
Br 0.997 0.968 0.518
Br 0.000 0.519 0.851
Br 0.000 0.019 0.852
Br 0.499 0.725 0.936
Br 0.500 0.297 0.771
Br 0.499 0.256 0.934
Br 0.500 0.797 0.770
Br 0.496 0.842 0.606
Br 0.001 0.559 0.687
Br 0.001 0.090 0.686
Br 0.002 0.971 0.015
Br 0.000 0.519 0.353
Br 0.000 0.017 0.354
Br 0.499 0.719 0.438
Br 0.500 0.295 0.272
Br 0.499 0.251 0.436
Br 0.500 0.795 0.273
Br 0.502 0.844 0.104
Br 0.000 0.589 0.189
Br 0.000 0.063 0.188
Li has 5 or 6 Br at 2.57–3.09 Å; Cr has 5 or 6 As/Br at 2.52–3.03 Å; As–As contacts of 2.65–2.66 Å.

The relaxation of S3 on the coarser k-mesh, printed by the script:
step   energy/eV  volume/Å³  force/(eV/Å)  pressure/GPa  cycles
   1  -527.15669    939.753        0.2206         0.548      24
   2  -527.14971    955.985        0.2702         0.342      11
   3  -527.18715    955.341        0.1326        -0.089      16
   4  -527.19263    945.918        0.0812         0.064      16
   5  -527.19832    944.351        0.0575         0.156      14
   6  -527.20155    949.227        0.0254         0.149      11

VASP's OSZICAR for S3, on the final 6×3×1 k-mesh:
       N       E                     dE             d eps       ncg     rms          rms(c)
DAV:   1     0.853360203414E+04    0.85336E+04   -0.11960E+05 14928   0.394E+03
DAV:   2     0.219520368488E+04   -0.63384E+04   -0.57572E+04 12208   0.181E+03
DAV:   3    -0.269284004891E+02   -0.22221E+04   -0.20953E+04 15848   0.774E+02
DAV:   4    -0.531130339437E+03   -0.50420E+03   -0.47327E+03 17112   0.411E+02
DAV:   5    -0.617268623761E+03   -0.86138E+02   -0.81258E+02 15848   0.240E+02
DAV:   6    -0.632071875543E+03   -0.14803E+02   -0.13968E+02 16712   0.690E+01    0.646E+01
DAV:   7    -0.516782662490E+03    0.11529E+03   -0.22957E+02 15200   0.109E+02    0.343E+01
DAV:   8    -0.524669670691E+03   -0.78870E+01   -0.42302E+01 15712   0.379E+01    0.248E+01
DAV:   9    -0.526867340216E+03   -0.21977E+01   -0.98913E+00 14992   0.243E+01    0.114E+01
DAV:  10    -0.526991201087E+03   -0.12386E+00   -0.27687E+00 15232   0.994E+00    0.728E+00
DAV:  11    -0.527258819159E+03   -0.26762E+00   -0.10254E+00 15640   0.666E+00    0.209E+00
DAV:  12    -0.527344461988E+03   -0.85643E-01   -0.49234E-01 15872   0.364E+00    0.120E+00
DAV:  13    -0.527356053565E+03   -0.11592E-01   -0.76997E-02 15776   0.167E+00    0.687E-01
DAV:  14    -0.527346567307E+03    0.94863E-02   -0.37663E-02 15392   0.117E+00    0.409E-01
DAV:  15    -0.527337885261E+03    0.86820E-02   -0.76905E-03 15272   0.700E-01    0.250E-01
DAV:  16    -0.527328042770E+03    0.98425E-02   -0.91181E-03 14984   0.869E-01    0.151E-01
DAV:  17    -0.527327004412E+03    0.10384E-02   -0.11040E-02 14392   0.414E-01    0.139E-01
DAV:  18    -0.527325395549E+03    0.16089E-02   -0.90275E-04 14592   0.276E-01    0.941E-02
DAV:  19    -0.527323650845E+03    0.17447E-02   -0.26943E-03 14760   0.397E-01    0.454E-02
DAV:  20    -0.527323972618E+03   -0.32177E-03   -0.49880E-03 13136   0.213E-01    0.372E-02
DAV:  21    -0.527323995194E+03   -0.22576E-04   -0.51641E-04 12688   0.118E-01    0.317E-02
DAV:  22    -0.527323993279E+03    0.19157E-05   -0.20641E-05  7776   0.464E-02
   1 F= -.52732399E+03 E0= -.52732399E+03  d E =-.771550E-20  mag=    32.0024

S6, as DFT relaxed it:
Pm; a 7.448, b 3.648, c 17.415, α 90.0, β 94.3, γ 90.0
Li 1b 0.226 0.500 0.694
Li 1a 0.445 0.000 0.534
Li 1b 0.742 0.500 0.710
Li 1a 0.961 0.000 0.550
Cr 1a 0.509 0.000 0.867
Cr 1a 0.322 0.000 0.135
Cr 1b 0.677 0.500 0.377
Cr 1b 0.865 0.500 0.109
As 1a 0.657 0.000 0.172
As 1b 0.529 0.500 0.072
Br 1a 0.030 0.000 0.033
Br 1a 0.483 0.000 0.703
Br 1a 0.984 0.000 0.704
Br 1b 0.277 0.500 0.873
Br 1b 0.703 0.500 0.541
Br 1b 0.746 0.500 0.870
Br 1b 0.203 0.500 0.540
Br 1b 0.156 0.500 0.211
Br 1a 0.440 0.000 0.374
Br 1a 0.910 0.000 0.371
Li has 5 or 6 Br at 2.57–2.94 Å; Cr has 5 or 6 As/Br at 2.53–2.84 Å; As–As contacts of 2.65 Å.

The relaxation of S6 on the coarser k-mesh, printed by the script:
step   energy/eV  volume/Å³  force/(eV/Å)  pressure/GPa  cycles
   1  -263.63326    467.152        0.2082         0.522      23
   2  -263.62454    476.536        0.2626         0.156      13
   3  -263.64942     473.44        0.1155        -0.027      12
   4  -263.65266    471.363        0.0333          0.02      11
   5  -263.65272    471.882        0.0116         0.094      11

VASP's OSZICAR for S6, on the final 6×3×2 k-mesh:
       N       E                     dE             d eps       ncg     rms          rms(c)
DAV:   1     0.365098883973E+04    0.36510E+04   -0.66321E+04 10632   0.379E+03
DAV:   2     0.718102809061E+03   -0.29329E+04   -0.27107E+04 10536   0.161E+03
DAV:   3    -0.137522646367E+03   -0.85563E+03   -0.80304E+03 12800   0.604E+02
DAV:   4    -0.296432892023E+03   -0.15891E+03   -0.15196E+03 13352   0.305E+02
DAV:   5    -0.315216005621E+03   -0.18783E+02   -0.17808E+02 13976   0.105E+02
DAV:   6    -0.317526958823E+03   -0.23110E+01   -0.21458E+01 13408   0.310E+01    0.467E+01
DAV:   7    -0.259185321420E+03    0.58342E+02   -0.10698E+02 12336   0.105E+02    0.243E+01
DAV:   8    -0.262419141328E+03   -0.32338E+01   -0.17560E+01 12960   0.380E+01    0.176E+01
DAV:   9    -0.263577131937E+03   -0.11580E+01   -0.32610E+00 12616   0.199E+01    0.859E+00
DAV:  10    -0.263637983549E+03   -0.60852E-01   -0.11805E+00 12656   0.105E+01    0.547E+00
DAV:  11    -0.263675595991E+03   -0.37612E-01   -0.47872E-01 13408   0.649E+00    0.168E+00
DAV:  12    -0.263680953584E+03   -0.53576E-02   -0.17944E-01 13528   0.315E+00    0.100E+00
DAV:  13    -0.263679924960E+03    0.10286E-02   -0.30571E-02 13120   0.207E+00    0.547E-01
DAV:  14    -0.263675444030E+03    0.44809E-02   -0.19910E-02 13288   0.108E+00    0.344E-01
DAV:  15    -0.263671409072E+03    0.40350E-02   -0.58442E-03 13528   0.709E-01    0.210E-01
DAV:  16    -0.263667434684E+03    0.39744E-02   -0.24555E-03 12984   0.734E-01    0.106E-01
DAV:  17    -0.263664690131E+03    0.27446E-02   -0.31833E-03 12600   0.541E-01    0.104E-01
DAV:  18    -0.263663814268E+03    0.87586E-03   -0.41289E-03 12920   0.570E-01    0.584E-02
DAV:  19    -0.263664071984E+03   -0.25772E-03   -0.34700E-03 11424   0.253E-01    0.451E-02
DAV:  20    -0.263664081275E+03   -0.92913E-05   -0.23365E-04 11016   0.114E-01    0.386E-02
DAV:  21    -0.263664063226E+03    0.18050E-04   -0.38986E-05  9904   0.635E-02    0.226E-02
DAV:  22    -0.263664066214E+03   -0.29882E-05   -0.70150E-05  9768   0.558E-02    0.101E-02
DAV:  23    -0.263664065328E+03    0.88610E-06   -0.52792E-06  6016   0.366E-02
   1 F= -.26366407E+03 E0= -.26366407E+03  d E =-.145373E-29  mag=    15.9998

S10, as DFT relaxed it:
P21; a 7.449, b 3.649, c 17.516, α 90.0, β 98.2, γ 90.0
Li 2a 0.162 0.167 0.586
Li 2a 0.356 0.667 0.427
Cr 2a 0.952 0.668 0.744
Cr 2a 0.278 0.664 0.013
As 2a 0.961 0.664 0.050
Br 2a 0.517 0.665 0.911
Br 2a 0.402 0.667 0.582
Br 2a 0.904 0.667 0.581
Br 2a 0.719 0.168 0.747
Br 2a 0.190 0.168 0.751
Li has 6 Br at 2.56–3.02 Å; Cr has 5 or 6 As/Br at 2.52–2.84 Å; As–As contacts of 2.65 Å.

The relaxation of S10 on the coarser k-mesh, printed by the script:
step   energy/eV  volume/Å³  force/(eV/Å)  pressure/GPa  cycles
   1  -263.63014    466.749        0.2103         0.512      23
   2  -263.62088    476.125        0.2651         0.164      13
   3  -263.64465    473.388        0.1286         -0.04      13
   4  -263.64842    471.136        0.0442        -0.008      11
   5  -263.64944    471.293        0.0129         0.093      11

VASP's OSZICAR for S10, on the final 6×3×2 k-mesh:
       N       E                     dE             d eps       ncg     rms          rms(c)
DAV:   1     0.364173258815E+04    0.36417E+04   -0.66597E+04 10760   0.382E+03
DAV:   2     0.705787296706E+03   -0.29359E+04   -0.27154E+04 10576   0.160E+03
DAV:   3    -0.139976256836E+03   -0.84576E+03   -0.79367E+03 12760   0.602E+02
DAV:   4    -0.296189234499E+03   -0.15621E+03   -0.14933E+03 13288   0.306E+02
DAV:   5    -0.315234109842E+03   -0.19045E+02   -0.18113E+02 13952   0.108E+02
DAV:   6    -0.317497846010E+03   -0.22637E+01   -0.20938E+01 13280   0.305E+01    0.466E+01
DAV:   7    -0.259144987929E+03    0.58353E+02   -0.10964E+02 12320   0.105E+02    0.243E+01
DAV:   8    -0.262454085461E+03   -0.33091E+01   -0.17524E+01 13064   0.375E+01    0.176E+01
DAV:   9    -0.263591945374E+03   -0.11379E+01   -0.34007E+00 12560   0.204E+01    0.832E+00
DAV:  10    -0.263646774199E+03   -0.54829E-01   -0.11053E+00 12736   0.972E+00    0.533E+00
DAV:  11    -0.263662957491E+03   -0.16183E-01   -0.48960E-01 13352   0.618E+00    0.141E+00
DAV:  12    -0.263678259516E+03   -0.15302E-01   -0.19490E-01 13312   0.311E+00    0.866E-01
DAV:  13    -0.263676870881E+03    0.13886E-02   -0.27171E-02 13376   0.161E+00    0.531E-01
DAV:  14    -0.263672425133E+03    0.44457E-02   -0.17928E-02 13184   0.109E+00    0.318E-01
DAV:  15    -0.263668421758E+03    0.40034E-02   -0.33206E-03 13032   0.556E-01    0.198E-01
DAV:  16    -0.263661910588E+03    0.65112E-02   -0.61373E-03 12080   0.101E+00    0.127E-01
DAV:  17    -0.263661780202E+03    0.13039E-03   -0.57629E-03 11824   0.347E-01    0.102E-01
DAV:  18    -0.263661170427E+03    0.60977E-03   -0.58599E-04 12640   0.321E-01    0.675E-02
DAV:  19    -0.263660763436E+03    0.40699E-03   -0.13499E-03 12784   0.369E-01    0.392E-02
DAV:  20    -0.263660930858E+03   -0.16742E-03   -0.17320E-03 10720   0.157E-01    0.255E-02
DAV:  21    -0.263660931405E+03   -0.54693E-06   -0.54657E-05  9384   0.836E-02
   1 F= -.26366093E+03 E0= -.26366093E+03  d E =-.266239E-28  mag=    15.9998

S17, as DFT relaxed it:
P1; a 7.334, b 7.467, c 17.062, α 99.0, β 95.9, γ 91.2
Li 0.429 0.160 0.591
Li 0.139 0.350 0.429
Li 0.428 0.645 0.581
Li 0.139 0.836 0.422
Li 0.932 0.160 0.590
Li 0.644 0.350 0.430
Li 0.932 0.645 0.583
Li 0.640 0.834 0.420
Cr 0.229 0.964 0.772
Cr 0.147 0.275 0.005
Cr 0.346 0.037 0.253
Cr 0.430 0.748 0.996
Cr 0.724 0.958 0.758
Cr 0.640 0.248 0.014
Cr 0.841 0.031 0.239
Cr 0.923 0.721 0.005
As 0.184 0.975 0.054
As 0.359 0.046 0.937
As 0.711 0.950 0.073
As 0.885 0.021 0.956
Br 0.151 0.538 0.919
Br 0.181 0.402 0.590
Br 0.181 0.906 0.592
Br 0.467 0.726 0.756
Br 0.389 0.592 0.421
Br 0.479 0.194 0.760
Br 0.389 0.091 0.423
Br 0.419 0.471 0.090
Br 0.092 0.802 0.248
Br 0.101 0.267 0.254
Br 0.651 0.524 0.921
Br 0.682 0.403 0.591
Br 0.681 0.904 0.588
Br 0.970 0.728 0.757
Br 0.890 0.593 0.422
Br 0.979 0.193 0.763
Br 0.889 0.089 0.419
Br 0.919 0.458 0.092
Br 0.592 0.801 0.251
Br 0.603 0.270 0.255
Li has 6 Br at 2.55–2.94 Å; Cr has 5 or 6 As/Br at 2.52–3.02 Å; As–As contacts of 2.60–2.68 Å.

The relaxation of S17 on the coarser k-mesh, printed by the script:
step   energy/eV  volume/Å³  force/(eV/Å)  pressure/GPa  cycles
   1  -527.32965    919.991        0.3278         0.354      24
   2  -527.36094    906.863        0.2986         0.597      13
   3   -527.4502    906.902        0.1603         0.363      13
   4  -527.42952      923.8        0.3791        -0.155      14
   5  -527.47053    921.598        0.1239        -0.165      14
   6  -527.47974    916.868        0.0914         0.018      13
   7    -527.479     915.85        0.0633         0.101      12
   8  -527.47985    917.433        0.0485         0.036      13
   9    -527.483    917.287        0.0197         0.025      11

VASP's OSZICAR for S17, on the final 5×5×2 k-mesh:
       N       E                     dE             d eps       ncg     rms          rms(c)
DAV:   1     0.861303219058E+04    0.86130E+04   -0.11900E+05 38736   0.401E+03
DAV:   2     0.220444455791E+04   -0.64086E+04   -0.58232E+04 31600   0.181E+03
DAV:   3    -0.247569338903E+02   -0.22292E+04   -0.21002E+04 40800   0.771E+02
DAV:   4    -0.531912266814E+03   -0.50716E+03   -0.47451E+03 44424   0.411E+02
DAV:   5    -0.620502441813E+03   -0.88590E+02   -0.83711E+02 41120   0.241E+02
DAV:   6    -0.635364978072E+03   -0.14863E+02   -0.14067E+02 43552   0.697E+01    0.639E+01
DAV:   7    -0.517031662883E+03    0.11833E+03   -0.21973E+02 39480   0.112E+02    0.323E+01
DAV:   8    -0.525313223505E+03   -0.82816E+01   -0.40566E+01 40608   0.368E+01    0.229E+01
DAV:   9    -0.527391447402E+03   -0.20782E+01   -0.76990E+00 38168   0.228E+01    0.129E+01
DAV:  10    -0.527463043151E+03   -0.71596E-01   -0.34170E+00 38568   0.134E+01    0.797E+00
DAV:  11    -0.527549631433E+03   -0.86588E-01   -0.11234E+00 41464   0.833E+00    0.482E+00
DAV:  12    -0.527542394065E+03    0.72374E-02   -0.33198E-01 41352   0.474E+00    0.169E+00
DAV:  13    -0.527547910201E+03   -0.55161E-02   -0.19238E-01 41000   0.240E+00    0.102E+00
DAV:  14    -0.527529132620E+03    0.18778E-01   -0.56498E-02 40784   0.168E+00    0.520E-01
DAV:  15    -0.527525790339E+03    0.33423E-02   -0.33365E-02 39640   0.988E-01    0.417E-01
DAV:  16    -0.527519042229E+03    0.67481E-02   -0.59966E-03 37376   0.930E-01    0.208E-01
DAV:  17    -0.527512792777E+03    0.62495E-02   -0.10192E-02 38240   0.678E-01    0.167E-01
DAV:  18    -0.527512200005E+03    0.59277E-03   -0.10663E-02 38400   0.409E-01    0.867E-02
DAV:  19    -0.527512599480E+03   -0.39948E-03   -0.43653E-03 36800   0.236E-01    0.581E-02
DAV:  20    -0.527512602659E+03   -0.31795E-05   -0.31287E-04 34496   0.130E-01    0.337E-02
DAV:  21    -0.527512650236E+03   -0.47577E-04   -0.20966E-04 34632   0.763E-02    0.197E-02
DAV:  22    -0.527512651757E+03   -0.15211E-05   -0.11369E-05 17808   0.633E-02
   1 F= -.52751265E+03 E0= -.52748890E+03  d E =-.475096E-01  mag=    29.9964

S23, as DFT relaxed it:
P1; a 7.377, b 7.416, c 17.124, α 98.8, β 94.9, γ 91.1
Li 0.941 0.557 0.591
Li 0.648 0.754 0.419
Li 0.939 0.068 0.586
Li 0.652 0.255 0.429
Li 0.438 0.553 0.581
Li 0.162 0.750 0.409
Li 0.438 0.065 0.581
Li 0.162 0.254 0.429
Cr 0.231 0.876 0.769
Cr 0.121 0.185 0.997
Cr 0.871 0.443 0.256
Cr 0.403 0.661 0.991
Cr 0.727 0.871 0.760
Cr 0.609 0.155 0.007
Cr 0.863 0.941 0.243
Cr 0.893 0.632 0.996
As 0.144 0.886 0.047
As 0.333 0.955 0.932
As 0.682 0.860 0.066
As 0.855 0.934 0.948
Br 0.128 0.446 0.915
Br 0.690 0.813 0.590
Br 0.690 0.313 0.591
Br 0.469 0.638 0.758
Br 0.907 0.001 0.425
Br 0.480 0.105 0.760
Br 0.909 0.509 0.426
Br 0.391 0.381 0.086
Br 0.633 0.191 0.257
Br 0.633 0.688 0.253
Br 0.625 0.431 0.918
Br 0.193 0.818 0.602
Br 0.190 0.313 0.591
Br 0.973 0.639 0.757
Br 0.405 0.003 0.425
Br 0.980 0.105 0.761
Br 0.405 0.505 0.424
Br 0.889 0.362 0.086
Br 0.106 0.194 0.256
Br 0.104 0.699 0.247
Li has 5 or 6 Br at 2.53–3.01 Å; Cr has 4 to 6 As/Br at 2.50–2.89 Å; As–As contacts of 2.61–2.67 Å.

The relaxation of S23 on the coarser k-mesh, printed by the script:
step   energy/eV  volume/Å³  force/(eV/Å)  pressure/GPa  cycles
   1  -527.16313    925.566        0.4027         0.391      26
   2   -527.1814     911.99        0.3945         0.654      13
   3  -527.27749    913.434        0.1994         0.385      14
   4    -527.283    929.679        0.2066         -0.22      14
   5  -527.31988    922.647        0.0873        -0.014      13
   6  -527.32727    918.067        0.0559         0.136      12
   7  -527.33309    919.506        0.0544         0.142      13
   8    -527.337    921.872        0.0252         0.072      12

VASP's OSZICAR for S23, on the final 3×3×2 k-mesh:
       N       E                     dE             d eps       ncg     rms          rms(c)
DAV:   1     0.861475163648E+04    0.86148E+04   -0.11896E+05 14912   0.400E+03
DAV:   2     0.220263247793E+04   -0.64121E+04   -0.58266E+04 12184   0.181E+03
DAV:   3    -0.232691082051E+02   -0.22259E+04   -0.20968E+04 15664   0.768E+02
DAV:   4    -0.531053811789E+03   -0.50778E+03   -0.47480E+03 17056   0.411E+02
DAV:   5    -0.619855049179E+03   -0.88801E+02   -0.83926E+02 15888   0.242E+02
DAV:   6    -0.634913655585E+03   -0.15059E+02   -0.14274E+02 16656   0.701E+01    0.634E+01
DAV:   7    -0.516978314076E+03    0.11794E+03   -0.20475E+02 15144   0.112E+02    0.321E+01
DAV:   8    -0.525395662689E+03   -0.84173E+01   -0.41543E+01 15696   0.372E+01    0.226E+01
DAV:   9    -0.527375257953E+03   -0.19796E+01   -0.80643E+00 14736   0.233E+01    0.126E+01
DAV:  10    -0.527400747434E+03   -0.25489E-01   -0.34062E+00 15248   0.132E+01    0.756E+00
DAV:  11    -0.527480878224E+03   -0.80131E-01   -0.10318E+00 15880   0.697E+00    0.399E+00
DAV:  12    -0.527484863960E+03   -0.39857E-02   -0.28779E-01 15744   0.403E+00    0.148E+00
DAV:  13    -0.527491694073E+03   -0.68301E-02   -0.16815E-01 15904   0.235E+00    0.969E-01
DAV:  14    -0.527472279968E+03    0.19414E-01   -0.43084E-02 15000   0.137E+00    0.486E-01
DAV:  15    -0.527463585912E+03    0.86941E-02   -0.24046E-02 15520   0.875E-01    0.362E-01
DAV:  16    -0.527456587312E+03    0.69986E-02   -0.70410E-03 15216   0.846E-01    0.198E-01
DAV:  17    -0.527451198887E+03    0.53884E-02   -0.91816E-03 15368   0.730E-01    0.167E-01
DAV:  18    -0.527451580557E+03   -0.38167E-03   -0.11812E-02 14712   0.359E-01    0.109E-01
DAV:  19    -0.527451552272E+03    0.28284E-04   -0.12343E-03 14816   0.227E-01    0.656E-02
DAV:  20    -0.527451581444E+03   -0.29171E-04   -0.72683E-04 14976   0.150E-01    0.414E-02
DAV:  21    -0.527451621674E+03   -0.40230E-04   -0.23034E-04 12360   0.794E-02    0.276E-02
DAV:  22    -0.527451641945E+03   -0.20271E-04   -0.10779E-05  6976   0.423E-02    0.155E-02
DAV:  23    -0.527451637912E+03    0.40330E-05   -0.10072E-05  6648   0.414E-02
   1 F= -.52745164E+03 E0= -.52745161E+03  d E =-.637774E-04  mag=    29.9991

S130, as DFT relaxed it:
P1; a 7.439, b 11.005, c 17.195, α 97.4, β 93.6, γ 90.8
Li 0.850 0.365 0.537
Li 0.908 0.433 0.875
Li 0.140 0.233 0.731
Li 0.365 0.365 0.543
Li 0.631 0.573 0.722
Li 0.852 0.697 0.539
Li 0.143 0.578 0.726
Li 0.366 0.698 0.550
Li 0.631 0.893 0.701
Li 0.855 0.027 0.535
Li 0.142 0.891 0.716
Li 0.361 0.027 0.539
Cr 0.632 0.231 0.715
Cr 0.730 0.554 0.136
Cr 0.084 0.498 0.379
Cr 0.263 0.373 0.114
Cr 0.912 0.763 0.878
Cr 0.751 0.896 0.133
Cr 0.081 0.827 0.358
Cr 0.282 0.706 0.122
Cr 0.910 0.101 0.901
Cr 0.711 0.220 0.128
Cr 0.082 0.164 0.379
Cr 0.239 0.030 0.115
As 0.061 0.553 0.179
As 0.932 0.373 0.073
As 0.082 0.869 0.192
As 0.953 0.707 0.079
As 0.041 0.220 0.172
As 0.910 0.059 0.059
Br 0.435 0.525 0.039
Br 0.878 0.393 0.710
Br 0.609 0.197 0.545
Br 0.670 0.254 0.879
Br 0.109 0.198 0.546
Br 0.141 0.260 0.881
Br 0.390 0.392 0.713
Br 0.562 0.402 0.213
Br 0.850 0.662 0.377
Br 0.317 0.665 0.373
Br 0.430 0.858 0.040
Br 0.885 0.732 0.706
Br 0.386 0.733 0.709
Br 0.672 0.604 0.878
Br 0.110 0.530 0.548
Br 0.151 0.606 0.875
Br 0.609 0.531 0.546
Br 0.582 0.741 0.214
Br 0.848 0.994 0.376
Br 0.318 0.999 0.375
Br 0.414 0.188 0.038
Br 0.876 0.068 0.708
Br 0.388 0.067 0.709
Br 0.678 0.929 0.880
Br 0.110 0.865 0.547
Br 0.143 0.936 0.877
Br 0.609 0.865 0.544
Br 0.561 0.069 0.210
Br 0.848 0.328 0.377
Br 0.316 0.331 0.375
Li has 5 or 6 Br at 2.52–3.03 Å; Cr has 5 or 6 As/Br at 2.49–2.96 Å; As–As contacts of 2.59–2.66 Å.

The relaxation of S130 on the coarser k-mesh, printed by the script:
step   energy/eV  volume/Å³  force/(eV/Å)  pressure/GPa  cycles
   1  -790.51563   1391.176         0.279         0.375      33
   2  -790.53322   1374.543        0.2648         0.592      14
   3  -790.60891   1382.963        0.1711         0.352      14
   4  -790.64489   1392.404        0.1038        -0.004      16
   5  -790.65686   1393.857        0.1646        -0.046      14
   6  -790.66954   1392.875         0.038         0.024      12

VASP's OSZICAR for S130, on the final 5×3×2 k-mesh:
       N       E                     dE             d eps       ncg     rms          rms(c)
DAV:   1     0.138965300889E+05    0.13897E+05   -0.16386E+05 35532   0.400E+03
DAV:   2     0.361582373219E+04   -0.10281E+05   -0.94752E+04 29520   0.166E+03
DAV:   3     0.690667107224E+02   -0.35468E+04   -0.33531E+04 36144   0.755E+02
DAV:   4    -0.752687351895E+03   -0.82175E+03   -0.76313E+03 41048   0.423E+02
DAV:   5    -0.923034710279E+03   -0.17035E+03   -0.16055E+03 39908   0.248E+02
DAV:   6    -0.947957718085E+03   -0.24923E+02   -0.23469E+02 38032   0.914E+01    0.740E+01
DAV:   7    -0.777811793679E+03    0.17015E+03   -0.30303E+02 36424   0.111E+02    0.424E+01
DAV:   8    -0.787558376140E+03   -0.97466E+01   -0.69330E+01 37808   0.452E+01    0.310E+01
DAV:   9    -0.789005632060E+03   -0.14473E+01   -0.10812E+01 36864   0.242E+01    0.246E+01
DAV:  10    -0.795067867531E+03   -0.60622E+01   -0.24676E+01 35504   0.355E+01    0.429E+01
DAV:  11    -0.791926915227E+03    0.31410E+01   -0.14869E+01 35632   0.127E+01    0.169E+01
DAV:  12    -0.790509653802E+03    0.14173E+01   -0.29892E+00 36192   0.969E+00    0.915E+00
DAV:  13    -0.791501047635E+03   -0.99139E+00   -0.13902E+01 38008   0.167E+01    0.145E+01
DAV:  14    -0.791377066647E+03    0.12398E+00   -0.73713E-01 37072   0.611E+00    0.133E+01
DAV:  15    -0.790738562376E+03    0.63850E+00   -0.41980E-01 35032   0.960E+00    0.757E+00
DAV:  16    -0.790600923153E+03    0.13764E+00   -0.12271E+00 37512   0.548E+00    0.324E+00
DAV:  17    -0.790682907099E+03   -0.81984E-01   -0.10108E-01 37632   0.237E+00    0.286E+00
DAV:  18    -0.790716591720E+03   -0.33685E-01   -0.60507E-02 37520   0.157E+00    0.231E+00
DAV:  19    -0.790709712214E+03    0.68795E-02   -0.64457E-02 37752   0.138E+00    0.131E+00
DAV:  20    -0.790711545632E+03   -0.18334E-02   -0.22878E-02 37264   0.930E-01    0.895E-01
DAV:  21    -0.790713874862E+03   -0.23292E-02   -0.86600E-03 37688   0.607E-01    0.643E-01
DAV:  22    -0.790713633410E+03    0.24145E-03   -0.44494E-03 37240   0.462E-01    0.609E-01
DAV:  23    -0.790710035436E+03    0.35980E-02   -0.38049E-03 36680   0.607E-01    0.347E-01
DAV:  24    -0.790708811020E+03    0.12244E-02   -0.39427E-03 37240   0.446E-01    0.182E-01
DAV:  25    -0.790708871294E+03   -0.60274E-04   -0.17787E-03 35656   0.170E-01    0.138E-01
DAV:  26    -0.790708732486E+03    0.13881E-03   -0.50210E-04 31016   0.118E-01    0.122E-01
DAV:  27    -0.790708690474E+03    0.42012E-04   -0.10074E-03 33232   0.224E-01    0.530E-02
DAV:  28    -0.790708715394E+03   -0.24920E-04   -0.36403E-04 30408   0.940E-02    0.298E-02
DAV:  29    -0.790708709175E+03    0.62190E-05   -0.29846E-05 18480   0.573E-02
   1 F= -.79070871E+03 E0= -.79068098E+03  d E =-.554574E-01  mag=    46.0009

CrBr3, as DFT relaxed it:
R-3; a 6.329, b 6.329, c 18.366, α 90.0, β 90.0, γ 120.0
Cr 6c 0.000 0.000 0.166
Br 18f 0.981 0.315 0.089
Cr has 6 Br at 2.50–2.51 Å.

The relaxation of CrBr3 on the coarser k-mesh, printed by the script:
step   energy/eV  volume/Å³  force/(eV/Å)  pressure/GPa  cycles
   1   -119.9695    226.955        0.0311        -0.668      20
   2  -119.99129    222.432        0.0354         -0.48      13
   3  -120.01242    215.287        0.0212        -0.181      12
   4  -120.01504    211.452        0.0063         0.111      13
   5  -120.01532    212.342        0.0013         0.041      20

VASP's OSZICAR for CrBr3, on the final 5×5×4 k-mesh:
       N       E                     dE             d eps       ncg     rms          rms(c)
DAV:   1     0.907182212447E+03    0.90718E+03   -0.34805E+04 10624   0.163E+03
DAV:   2    -0.154148698070E+02   -0.92260E+03   -0.87441E+03 14952   0.769E+02
DAV:   3    -0.140981889752E+03   -0.12557E+03   -0.12274E+03 15280   0.276E+02
DAV:   4    -0.146870173220E+03   -0.58883E+01   -0.57656E+01 14352   0.575E+01
DAV:   5    -0.147081060867E+03   -0.21089E+00   -0.20839E+00 14112   0.188E+01
DAV:   6    -0.147095844068E+03   -0.14783E-01   -0.14722E-01 14784   0.326E+00    0.235E+01
DAV:   7    -0.119585688856E+03    0.27510E+02   -0.28955E+01 13976   0.975E+01    0.109E+01
DAV:   8    -0.119800858539E+03   -0.21517E+00   -0.53005E+00 15560   0.433E+01    0.933E+00
DAV:   9    -0.119956699879E+03   -0.15584E+00   -0.43482E-01 13728   0.214E+01    0.663E+00
DAV:  10    -0.119922505158E+03    0.34195E-01   -0.71202E-01 14648   0.153E+01    0.235E+00
DAV:  11    -0.120022515831E+03   -0.10001E+00   -0.10820E-01 14264   0.682E+00    0.145E+00
DAV:  12    -0.120015796470E+03    0.67194E-02   -0.28946E-02 14456   0.536E+00    0.512E-01
DAV:  13    -0.120016747439E+03   -0.95097E-03   -0.50956E-03 12776   0.641E-01    0.218E-01
DAV:  14    -0.120015800752E+03    0.94669E-03   -0.27676E-03 15184   0.153E+00    0.115E-01
DAV:  15    -0.120015794334E+03    0.64181E-05   -0.50706E-04 12064   0.177E-01    0.645E-02
DAV:  16    -0.120015761592E+03    0.32742E-04   -0.85366E-05 14616   0.157E-01    0.405E-02
DAV:  17    -0.120015765769E+03   -0.41771E-05   -0.23274E-05 10440   0.117E-01    0.631E-03
DAV:  18    -0.120015768856E+03   -0.30864E-05   -0.99581E-06  7040   0.534E-02    0.539E-03
DAV:  19    -0.120015767839E+03    0.10166E-05   -0.96637E-07  5584   0.339E-02
   1 F= -.12001577E+03 E0= -.12001577E+03  d E =-.729742E-32  mag=     6.0000
